# A search for the first reaction for F2-1: TaVAu2O6

Its self-consistent runs, the preliminary ones and those for corrections included. Energies and band edges depend on the cutoff and k-points, and different programs and functionals share no zero
| Program | Functional | Cutoff (eV) | Cell | Å³/atom | k-points | Energy (eV) | Pressure (GPa) | Largest force (eV/Å) |
| --- | --- | --- | --- | --- | --- | --- | --- | --- |
| VASP | r2scan+rvv10 (spin) | 500 | Au4O6 | 13.332 | 12 | −233.86840 |  | 0.1084 |
| VASP | r2scan+rvv10 | 600 | Au4O6 | 12.980 | 10 | −233.91432 | 0.124 | 0.0066 |
| VASP | r2scan+rvv10 | 600 | Au4O6 | 12.980 | 44 | −233.91464 | 0.140 | 0.0081 |
| VASP | r2scan+rvv10 (spin) | 500 | Ta8V8O40 | 16.388 | 5 | −921.61437 |  | 0.3401 |
| VASP | r2scan+rvv10 | 600 | Ta8V8O40 | 15.836 | 4 | −921.91395 | −0.046 | 0.0164 |
| VASP | r2scan+rvv10 | 600 | Ta8V8O40 | 15.836 | 13 | −921.91415 | −0.034 | 0.0148 |
| VASP | r2scan+rvv10 | 600 | O1H2 | 650.000 | 1 | −15.06425 | −0.002 | 0.0013 |
| VASP | r2scan+rvv10 | 600 | O1H2 | 650.000 | 1 | −15.06426 | −0.002 | 0.0012 |
| VASP | r2scan+rvv10 (spin) | 500 | H24O12 | 7.553 | 6 | −189.25167 |  | 0.1471 |
| VASP | r2scan+rvv10 | 600 | H24O12 | 7.623 | 6 | −189.36414 | 0.038 | 0.0126 |
| VASP | r2scan+rvv10 | 600 | H24O12 | 7.623 | 16 | −189.36403 | −0.232 | 0.0126 |
| VASP | r2scan+rvv10 (spin) | 500 | H24O12 | 7.799 | 6 | −189.14530 |  | 0.1302 |
| VASP | r2scan+rvv10 | 600 | H24O12 | 7.701 | 6 | −189.29033 | 0.054 | 0.0072 |
| VASP | r2scan+rvv10 | 600 | H24O12 | 7.701 | 18 | −189.29000 | −0.189 | 0.0077 |
| VASP | r2scan+rvv10 (spin) | 500 | H8O4 | 6.227 | 12 | −63.04217 |  | 0.1829 |
| VASP | r2scan+rvv10 | 600 | H8O4 | 6.065 | 12 | −63.09342 | 0.128 | 0.0228 |
| VASP | r2scan+rvv10 | 600 | H8O4 | 6.065 | 40 | −63.09322 | −0.156 | 0.0229 |
| VASP | r2scan+rvv10 (spin) | 500 | H2Au2O4 | 11.609 | 31 | −132.49531 |  | 0.0893 |
| VASP | r2scan+rvv10 | 600 | H2Au2O4 | 11.444 | 26 | −132.51392 | 0.090 | 0.0281 |
| VASP | r2scan+rvv10 | 600 | H2Au2O4 | 11.444 | 127 | −132.51384 | 0.092 | 0.0264 |
| VASP | r2scan+rvv10 (spin) | 500 | Ta4H8O14 | 11.372 | 8 | −366.54761 |  | 0.2979 |
| VASP | r2scan+rvv10 | 600 | Ta4H8O14 | 11.282 | 7 | −366.62342 | 0.020 | 0.0056 |
| VASP | r2scan+rvv10 | 600 | Ta4H8O14 | 11.282 | 24 | −366.62791 | 0.017 | 0.0107 |
| VASP | r2scan+rvv10 (spin) | 500 | V6H6O18 | 11.416 | 9 | −280.53786 |  | 0.9338 |
| VASP | r2scan+rvv10 | 600 | V6H6O18 | 10.371 | 7 | −280.95375 | −0.021 | 0.0207 |
| VASP | r2scan+rvv10 | 600 | V6H6O18 | 10.371 | 26 | −280.95556 | −0.089 | 0.0236 |
| VASP | r2scan+rvv10 (spin) | 500 | H2Au2O4 | 11.641 | 31 | −132.49267 |  | 0.1306 |
| VASP | r2scan+rvv10 | 600 | H2Au2O4 | 11.467 | 26 | −132.51398 | 0.023 | 0.0291 |
| VASP | r2scan+rvv10 | 600 | H2Au2O4 | 11.467 | 127 | −132.51388 | −0.042 | 0.0278 |
| VASP | r2scan+rvv10 (spin) | 500 | Ta4V4O20 | 16.607 | 6 | −460.77850 |  | 0.2914 |
| VASP | r2scan+rvv10 | 600 | Ta4V4O20 | 16.357 | 5 | −460.89432 | 0.003 | 0.0077 |
| VASP | r2scan+rvv10 | 600 | Ta4V4O20 | 16.357 | 16 | −460.89737 | −0.007 | 0.0051 |
